# Searches of neighbouring compositions: In2Ni3Si3

DFT here is VASP in r²SCAN+rVV10. “The potential” is a learned interatomic potential.

In2Si4Ni5, as DFT relaxed it:
P21; a 4.324, b 4.402, c 15.884, α 90.0, β 90.4, γ 90.0
In 2a 0.043 0.626 0.245
In 2a 0.573 0.134 0.221
Si 2a 0.895 0.161 0.452
Si 2a 0.905 0.318 0.050
Si 2a 0.579 0.346 0.602
Si 2a 0.608 0.112 0.901
Ni 2a 0.395 0.108 0.043
Ni 2a 0.398 0.366 0.459
Ni 2a 0.113 0.321 0.907
Ni 2a 0.096 0.148 0.593
Ni 2a 0.101 0.128 0.323
In has 2 or 4 Si at 2.78–3.19 Å; Ni has 2 to 6 Si at 2.20–2.49 Å.

The relaxation of In2Si4Ni5 on the coarser k-mesh, printed by the script:
step   energy/eV  volume/Å³  force/(eV/Å)  pressure/GPa  cycles
   1  -289.40412    303.728        0.1754        -1.175      17
   2  -289.43445    302.526         0.041        -0.058      20
   3  -289.43625    302.076        0.0258         0.133      18
   4  -289.43682     302.31        0.0095         0.012      28

VASP's OSZICAR for In2Si4Ni5, on the final 8×8×2 k-mesh:
       N       E                     dE             d eps       ncg     rms          rms(c)
DAV:   1    -0.306984893820E+03   -0.30698E+03   -0.38850E+01 25936   0.264E+02    0.557E+01
DAV:   2    -0.702885055664E+03   -0.39590E+03   -0.10539E+03 22128   0.132E+03    0.145E+02
DAV:   3    -0.400167866094E+03    0.30272E+03   -0.52364E+02 27448   0.489E+02    0.779E+01
DAV:   4    -0.333657249732E+03    0.66511E+02   -0.17766E+02 27488   0.346E+02    0.455E+01
DAV:   5    -0.311179241420E+03    0.22478E+02   -0.38675E+01 27560   0.223E+02    0.332E+01
DAV:   6    -0.301417101488E+03    0.97621E+01   -0.15979E+01 28912   0.964E+01    0.262E+01
DAV:   7    -0.295270831271E+03    0.61463E+01   -0.72321E+00 27176   0.948E+01    0.194E+01
DAV:   8    -0.290082433704E+03    0.51884E+01   -0.80191E+00 31032   0.105E+02    0.921E+00
DAV:   9    -0.289453085302E+03    0.62935E+00   -0.42818E+00 30736   0.559E+01    0.325E+00
DAV:  10    -0.289513052362E+03   -0.59967E-01   -0.98672E-01 24960   0.384E+01    0.373E+00
DAV:  11    -0.289419828108E+03    0.93224E-01   -0.55882E-01 29736   0.318E+01    0.135E+00
DAV:  12    -0.289430932291E+03   -0.11104E-01   -0.23178E-01 30336   0.142E+01    0.120E+00
DAV:  13    -0.289428182489E+03    0.27498E-02   -0.81409E-02 22840   0.137E+01    0.714E-01
DAV:  14    -0.289436159091E+03   -0.79766E-02   -0.40887E-02 30384   0.415E+00    0.108E+00
DAV:  15    -0.289425540938E+03    0.10618E-01   -0.29602E-02 24776   0.918E+00    0.194E-01
DAV:  16    -0.289427638357E+03   -0.20974E-02   -0.16935E-02 30744   0.190E+00    0.406E-01
DAV:  17    -0.289426349385E+03    0.12890E-02   -0.34973E-03 26168   0.290E+00    0.761E-02
DAV:  18    -0.289426530456E+03   -0.18107E-03   -0.16445E-03 28680   0.586E-01    0.767E-02
DAV:  19    -0.289426487203E+03    0.43253E-04   -0.13875E-04 19480   0.470E-01    0.306E-02
DAV:  20    -0.289426474012E+03    0.13191E-04   -0.36891E-05 12752   0.289E-01    0.164E-02
DAV:  21    -0.289426480991E+03   -0.69784E-05   -0.83646E-05 19752   0.132E-01    0.272E-02
DAV:  22    -0.289426478971E+03    0.20201E-05   -0.10100E-05 11136   0.145E-01
   1 F= -.28942648E+03 E0= -.28941016E+03  d E =-.326409E-01

SiNi2, as DFT relaxed it:
Pnma; a 4.887, b 3.696, c 7.002, α 90.0, β 90.0, γ 90.0
Si 4c 0.293 0.250 0.614
Ni 4c 0.457 0.250 0.291
Ni 4c 0.327 0.250 0.940
Ni has 5 Si at 2.29–2.64 Å.

The relaxation of SiNi2 on the coarser k-mesh, printed by the script:
step   energy/eV  volume/Å³  force/(eV/Å)  pressure/GPa  cycles
   1  -140.25949    127.837         0.062        -1.841      14
   2  -140.27525    126.479        0.0146        -0.064      20
   3  -140.27554    126.477         0.006         0.077      16

VASP's OSZICAR for SiNi2, on the final 9×7×5 k-mesh:
       N       E                     dE             d eps       ncg     rms          rms(c)
DAV:   1    -0.140745312026E+03   -0.14075E+03   -0.47483E+00 23112   0.433E+01    0.657E+00
DAV:   2    -0.141070861053E+03   -0.32555E+00   -0.43095E+00 16832   0.134E+02    0.997E+00
DAV:   3    -0.140566841499E+03    0.50402E+00   -0.28022E+00 16352   0.132E+02    0.612E+00
DAV:   4    -0.140291118773E+03    0.27572E+00   -0.55801E-01 20880   0.486E+01    0.160E+00
DAV:   5    -0.140311597906E+03   -0.20479E-01   -0.23931E-01 18032   0.156E+01    0.100E+00
DAV:   6    -0.140301155758E+03    0.10442E-01   -0.61549E-02 18336   0.930E+00    0.150E-01
DAV:   7    -0.140302366123E+03   -0.12104E-02   -0.11512E-02 22520   0.190E+00    0.133E-01
DAV:   8    -0.140302458152E+03   -0.92029E-04   -0.98876E-04 21128   0.121E+00    0.488E-02
DAV:   9    -0.140302450522E+03    0.76300E-05   -0.29269E-04 21528   0.516E-01    0.162E-02
DAV:  10    -0.140302453939E+03   -0.34168E-05   -0.11971E-05 10608   0.136E-01
   1 F= -.14030245E+03 E0= -.14028884E+03  d E =-.272190E-01

The lowest states of the two searches for In4Si5Ni4, in the potential:
group  atoms  Å³/atom  meV/atom
P31m      13    16.09       0.0
P31m      13    16.09       0.0
Cm        13    16.72       0.4
P1        26    16.01       3.3
P-1       13    16.00       6.3
Cm        26    16.96      11.1
Cm        13    16.90      12.3
P1        26    17.03      15.4
Cm        13    16.79      16.2
R3m       13    16.97      18.6
Cm        13    17.02      20.0
Cm        13    17.00      20.0

The lowest of them:
P31m; a 6.732, b 6.732, c 5.328, α 90.0, β 90.0, γ 120.0
In 1a 0.000 0.000 0.574
In 3c 0.608 0.608 0.818
Si 3c 0.334 0.334 0.189
Si 2b 0.333 0.667 0.446
Ni 1a 0.000 0.000 0.066
Ni 3c 0.000 0.338 0.316
In has 3 or 5 Si at 2.70–3.16 Å; Ni has 3 or 5 Si at 2.31–2.36 Å.

The lowest states of the two searches for In2Si4Ni5, in the potential:
group  atoms  Å³/atom  meV/atom
P21       22    13.81       0.0
P21       22    13.81       0.9
P1        22    13.83       2.3
P1        22    13.82       5.0
P1        22    13.66       5.7
P-1       22    14.04       6.4
Cm        11    13.96      15.9
C2/c      22    13.55      21.7
C2/m      11    13.89      30.7
P-1       22    13.55      32.6
C2/m      11    13.71      34.4
Cm        11    13.79      34.8

The lowest of them:
P21; a 4.342, b 4.408, c 15.872, α 90.0, β 90.9, γ 90.0
In 2a 0.038 0.621 0.244
In 2a 0.566 0.136 0.223
Si 2a 0.893 0.157 0.452
Si 2a 0.908 0.324 0.051
Si 2a 0.580 0.338 0.604
Si 2a 0.600 0.120 0.900
Ni 2a 0.397 0.114 0.043
Ni 2a 0.397 0.362 0.459
Ni 2a 0.107 0.329 0.907
Ni 2a 0.099 0.142 0.594
Ni 2a 0.096 0.124 0.323
In has 2 or 4 Si at 2.79–3.24 Å; Ni has 2 to 6 Si at 2.21–2.52 Å.

The lowest states of the two searches for In2Si2Ni, in the potential:
group  atoms  Å³/atom  meV/atom
R-3m       5    18.57       0.0
R-3m       5    18.57       0.0
R-3m      10    18.58       1.8
P3m1      10    18.83      14.3
Cm        60    18.71      19.7
R3m       10    19.23      21.4
F222      40    18.81      25.5
Pnnm      60    18.61      25.6
P21/m     20    18.57      25.7
P63mc     10    18.91      27.8
C2/m      10    18.93      29.9
P1        10    18.93      29.9

The lowest of them:
R-3m; a 3.816, b 3.816, c 22.092, α 90.0, β 90.0, γ 120.0
In 6c 0.667 0.333 0.953
Si 6c 0.333 0.667 0.800
Ni 3b 0.667 0.333 0.833
In has 3 Si at 2.91 Å; Ni has 6 Si at 2.32 Å.

The lowest states of the two searches for In2Si5Ni7, in the potential:
group  atoms  Å³/atom  meV/atom
P1        56    13.04       0.0
Cc        56    13.06       2.9
P1        56    13.04       6.6
P1        56    13.04      10.1
P1        56    13.18      10.5
P1        56    13.04      10.8
P1        14    13.51      10.9
P1        14    13.51      10.9
P1        28    13.18      12.3
P1        56    13.19      12.7
P1        28    13.09      12.8
P1        56    13.19      13.1

The lowest of them:
P1; a 6.229, b 6.239, c 20.984, α 91.8, β 96.1, γ 115.3
In 0.434 0.543 0.508
In 0.808 0.719 0.016
In 0.779 0.213 0.002
In 0.464 0.043 0.508
In 0.949 0.073 0.499
In 0.313 0.222 0.038
In 0.274 0.710 0.980
In 0.938 0.584 0.519
Si 0.014 0.897 0.880
Si 0.721 0.917 0.666
Si 0.104 0.793 0.388
Si 0.166 0.471 0.141
Si 0.187 0.069 0.188
Si 0.331 0.552 0.366
Si 0.480 0.139 0.635
Si 0.401 0.862 0.830
Si 0.448 0.854 0.271
Si 0.139 0.077 0.746
Si 0.421 0.461 0.877
Si 0.253 0.377 0.649
Si 0.558 0.319 0.344
Si 0.574 0.035 0.138
Si 0.644 0.604 0.186
Si 0.869 0.015 0.351
Si 0.034 0.611 0.675
Si 0.942 0.330 0.832
Si 0.968 0.378 0.283
Si 0.617 0.557 0.736
Ni 0.773 0.941 0.784
Ni 0.331 0.450 0.254
Ni 0.532 0.263 0.805
Ni 0.053 0.669 0.213
Ni 0.411 0.110 0.915
Ni 0.067 0.959 0.629
Ni 0.268 0.204 0.417
Ni 0.176 0.823 0.103
Ni 0.325 0.734 0.601
Ni 0.660 0.855 0.911
Ni 0.498 0.671 0.092
Ni 0.516 0.966 0.386
Ni 0.203 0.026 0.299
Ni 0.385 0.903 0.720
Ni 0.252 0.478 0.763
Ni 0.817 0.994 0.234
Ni 0.998 0.683 0.789
Ni 0.590 0.250 0.229
Ni 0.821 0.514 0.906
Ni 0.657 0.545 0.625
Ni 0.719 0.668 0.416
Ni 0.766 0.418 0.112
Ni 0.860 0.259 0.601
Ni 0.089 0.261 0.926
Ni 0.927 0.077 0.107
Ni 0.935 0.385 0.395
Ni 0.798 0.647 0.299
Ni 0.789 0.286 0.719
In has 2 to 4 Si at 2.69–3.94 Å (uncounted ones from 3.68); Ni has 3 to 7 Si at 2.22–2.59 Å; Si–Si contacts of 2.47–2.56 Å.

The lowest states of the two searches for In6Si5Ni, in the potential:
group  atoms  Å³/atom  meV/atom
Cm        24    22.12       0.0
P1        48    21.97       1.4
P1        24    21.10       3.1
P1        48    21.20       3.9
P1        48    21.19       7.3
P1        24    20.92       9.0
P-1       24    21.04      14.5
P-1       24    20.86      14.7
P-1       24    20.89      15.4
P-1       24    20.70      15.5
P-1       24    20.82      15.8
P1        24    20.90      18.0

The lowest of them:
P1; a 3.780, b 9.702, c 14.965, α 80.6, β 90.0, γ 78.8
In 0.502 0.259 0.851
In 0.488 0.282 0.420
In 0.240 0.782 0.519
In 0.853 0.557 0.481
In 0.617 0.029 0.567
In 0.788 0.686 0.697
In 0.051 0.157 0.275
In 0.433 0.397 0.621
In 0.657 0.947 0.376
In 0.243 0.771 0.282
In 0.067 0.129 0.712
In 0.876 0.503 0.300
Si 0.651 0.958 0.035
Si 0.879 0.502 0.860
Si 0.653 0.955 0.877
Si 0.528 0.204 0.031
Si 0.208 0.846 0.822
Si 0.996 0.267 0.103
Si 0.319 0.622 0.065
Si 0.325 0.611 0.910
Si 0.206 0.848 0.103
Si 0.879 0.502 0.126
Ni 0.191 0.881 0.668
Ni 0.936 0.389 0.741
In has 0 to 4 Si at 2.61–3.32 Å; Ni has 1 Si at 2.22–2.28 Å; Si–Si contacts of 2.31–2.39 Å. Such a cell may have separated into a metal and a compound, so its energy needn't be one phase's.
